# Local structure and the atoms' vibrations: TiXeO3, polymorph S1

The nominal charges in TiXeO3 are Ti +4, Xe +2 and O -2.

Local structure and the atoms' vibrations of polymorph S1: near contacts, from the learned potential's harmonic phonons
| Pair | Contacts in the primitive cell | Mean length (Å) | Static variance (Å²) | Thermal σ² at 20 K (Å²) | At 300 K | Range of lengths (Å) | Range of σ² at 300 K |
| --- | --- | --- | --- | --- | --- | --- | --- |
| O–O | 6 | 1.207 | 0.0000 | 0.0013 | 0.0013 | 1.207 to 1.207 | 0.0013 to 0.0013 |
| Ti–O from 1.81 Å | 48 | 1.886 | 0.0051 | 0.0025 | 0.0033 | 1.814 to 1.958 | 0.0028 to 0.0037 |
| Ti–O from 2.17 Å | 24 | 2.171 | 0.0000 | 0.0042 | 0.0073 | 2.168 to 2.173 | 0.0072 to 0.0074 |
| Xe–O | 58 | 3.826 | 0.0314 | 0.0209 | 0.2055 | 3.580 to 4.312 | 0.0583 to 0.9518 |
| Ti–Xe from 4.32 Å | 32 | 4.769 | 0.0774 | 0.0081 | 0.0820 | 4.321 to 5.181 | 0.0630 to 0.1217 |
| Ti–Xe from 5.40 Å | 8 | 5.477 | 0.0033 | 0.0100 | 0.1098 | 5.401 to 5.546 | 0.0982 to 0.1235 |
| Xe–Xe | 48 | 4.380 | 0.0061 | 0.0125 | 0.1456 | 4.230 to 4.582 | 0.0962 to 0.2479 |

The atoms' vibrations in S1, where β is the reduced partition function ratio for a nominal isotope one unit heavier than the element's mean mass
| Element | Kinetic energy at 300 K (meV) | Mean force constant (N/m) | 1000 ln β per mass unit at 300 K | At 600 K |
| --- | --- | --- | --- | --- |
| O | 56.07 | 295 | 39.35 | 11.90 |
| Ti | 48.65 | 420 | 7.82 | 2.12 |
| Xe | 38.84 | 7 | 0.02 | 0.00 |

Limits and warnings
The motion is harmonic, so the peaks are symmetric. These values have no error bar of their own.
For these phonons DFT's structure of S1 was relaxed afresh in the learned potential, which changed it by 1.6% in volume and up to 0.34 Å in an atom's place. The phonons are those of the result, which can differ from the search's structure too.
With the force constants interpolated between the supercell's own wave vectors, S1 has imaginary modes down to 0.38i THz, which are left out of any sum that meets them. At q = (0, 1/2, 0) in the conventional cell's reciprocal axes, interpolation gives 0.38i THz, and a supercell that holds that wave vector gives 0.38i THz. So the structure may distort when cold, and values that hang on the lowest modes are unsure.
The potential has no spins, so magnetic order, its heat capacity and its coupling to the lattice are left out.
In S1 87% of the rms force at 100 K isn't harmonic, so its values at that temperature and above are rough.
No separate long-range electric term is added to the phonons, so the splitting of longitudinal from transverse optical modes is missing at Γ and rough near it.
The Xe–O shell has no clear end, as the next distance after 4.312 Å is 4.432 Å.
A shell ends at the widest gap in its distances that begins within 1.35 times the shortest. For loose contacts a small change of structure can move that end far, so their counts and means can't be compared between polymorphs. The Xe–O contacts stop at 4.312 Å, and the next is at 4.432 Å. The Ti–Xe contacts stop at 5.546 Å, and the next is at 5.943 Å. The Xe–Xe contacts stop at 4.582 Å, and the next is at 5.986 Å.

Wall time and hardware
The phonons, the pair distributions and the neutron spectra together, in the learned potential, for S1 (60 atoms in the cell): 101 s on one H100 and 20 CPU cores, both shared with up to five other calculations.
